# The study of a defect for S15: CsRbZn3AuH9

Its self-consistent runs, the preliminary ones and those for corrections included. Energies and band edges depend on the cutoff and k-points, and different programs and functionals share no zero. A gap that is reported also takes in k-points off these meshes
| Program | Functional | Cutoff (eV) | Cell | Å³/atom | k-points | Energy (eV) | Band edges on its mesh (eV) | Pressure (GPa) | Largest force (eV/Å) |
| --- | --- | --- | --- | --- | --- | --- | --- | --- | --- |
| Our DFT code | r2scan+rvv10 | 500 | Cs4Rb4Au4Zn12H36 | 16.260 | 7 | −128958.14004 | 4.5327 6.0351 | −0.089 | 0.0523 |
| Our DFT code | r2scan+rvv10 | 500 | Cs4Rb4Au4Zn12H36 | 16.217 | 7 | −128958.14160 | 4.5544 6.0646 | 0.000 | 0.0007 |
| Our DFT code | r2scan+rvv10 | 500 | Cs4Rb4Au4Zn12H36 | 16.209 | 26 | −128958.07618 | 4.7970 6.0531 | 0.001 | 0.0026 |
| Our DFT code | r2scan (the frozen core as stored) | 500 | Cs4Rb4Au4Zn12H36 | 16.209 | 7 | −129000.61656 | 4.6008 6.1297 | 0.619 | 0.0723 |
| Our DFT code | r2scan (the frozen core as stored) | 500 | Cs4Rb4Au4Zn12H36 | 16.209 | 26 | −129000.55228 | 4.8392 6.1145 | 0.601 | 0.0725 |
| Our DFT code | r2scan (the frozen core as stored) | 500 | Cs4Rb4Au4Zn12H36 | 16.209 | 26 | −129000.55228 | 4.8392 6.1145 |  |  |
| Our DFT code | hse06 (the frozen core as stored) | 500 | Cs4Rb4Au4Zn12H36 | 16.209 | 5 | −128797.47780 | 4.4567 6.3742 |  |  |
| Our DFT code | r2scan (the frozen core as stored) | 500 | Cs4Rb4Au4Zn12H36 | 16.209 | 14 | −129000.53767 | 5.0165 5.9050 | 0.590 | 0.0728 |
| VASP | r2scan | 330 | Cs4Rb4Au4Zn12H36 | 16.209 | 14 | −597.43326 |  | −0.020 | 0.0389 |
| VASP | r2scan+rvv10 | 330 | Cs4Rb4Au4Zn12H36 | 16.209 | 14 | −587.86795 |  | −0.532 | 0.0504 |
| Our DFT code | r2scan | 500 | Cs4Rb4Au4Zn12H36 | 16.209 | 7 | −129000.63256 | 4.6018 6.1308 | 0.623 | 0.0723 |
| Our DFT code | r2scan | 500 | Cs4Rb4Au4Zn12H36 | 16.209 | 26 | −129000.56827 | 4.8402 6.1156 | 0.606 | 0.0725 |
| Our DFT code | r2scan | 500 | Cs4Rb4Au4Zn12H36 | 16.209 | 7 | −129000.63256 | 4.6018 6.1308 |  |  |
| Our DFT code | r2scan | 500 | Cs4Rb4Au4Zn12H36 | 16.209 | 16 | −129000.55376 | 5.0347 5.9053 |  |  |
| VASP | r2scan+rvv10 | 330 | Au1 | 17.537 | 104 | −50.38524 |  | −2.522 | 0.0000 |
| VASP | r2scan+rvv10 | 330 | Cs1 | 123.293 | 29 | −24.55962 |  | −0.113 | 0.0000 |
| VASP | r2scan+rvv10 | 330 | Cu1 | 11.438 | 145 | −10.54021 |  | −0.856 | 0.0000 |
| VASP | r2scan+rvv10 | 330 | Rb1 | 94.471 | 35 | −13.64053 |  | −0.076 | 0.0000 |
| VASP | r2scan+rvv10 | 330 | Zn2 | 14.347 | 150 | −17.12665 |  | −1.318 | 0.0000 |
| Our DFT code | r2scan+rvv10 (spin) | 500 | Zn6Au4 | 15.357 | 18 | −72591.42113 |  | −1.971 | 0.1354 |
| Our DFT code | r2scan+rvv10 | 500 | Zn6Au4 | 15.079 | 27 | −72591.38924 |  | −0.018 | 0.0182 |
| Our DFT code | r2scan+rvv10 (spin) | 420 | Zn6Au4 | 15.079 | 50 | −72591.35245 |  | 0.040 | 0.0356 |
| Our DFT code | r2scan+rvv10 | 420 | Zn6Au4 | 15.079 | 50 | −72591.35245 |  | 0.040 | 0.0355 |
| Our DFT code | r2scan+rvv10 | 500 | Zn6Au4 | 15.079 | 112 | −72591.41260 |  | 0.104 | 0.0395 |
| Our DFT code | r2scan+rvv10 (spin) | 420 | Zn6Au4 | 15.079 | 50 | −72591.19302 |  | 0.291 | 0.0795 |
| Our DFT code | r2scan+rvv10 (spin) | 500 | Zn24Au8 | 15.186 | 4 | −185079.31274 |  | −2.310 | 0.0500 |
| Our DFT code | r2scan+rvv10 | 500 | Zn24Au8 | 14.907 | 6 | −185079.21000 |  | −0.073 | 0.0119 |
| Our DFT code | r2scan+rvv10 (spin) | 420 | Zn24Au8 | 14.907 | 10 | −185078.94778 |  | −0.048 | 0.0198 |
| Our DFT code | r2scan+rvv10 | 420 | Zn24Au8 | 14.907 | 10 | −185078.94778 |  | −0.048 | 0.0198 |
| Our DFT code | r2scan+rvv10 | 500 | Zn24Au8 | 14.907 | 19 | −185079.09986 |  | −0.078 | 0.0186 |
| Our DFT code | r2scan+rvv10 (spin) | 500 | Cs8Zn4H16 | 21.334 | 9 | −59032.03792 | 2.4952 6.9236 | −0.468 | 0.0678 |
| Our DFT code | r2scan+rvv10 | 500 | Cs8Zn4H16 | 20.669 | 6 | −59032.09056 | 2.7607 7.0893 | −0.121 | 0.0178 |
| Our DFT code | r2scan+rvv10 | 500 | Cs8Zn4H16 | 20.669 | 20 | −59032.09147 | 2.7606 7.0712 | −0.122 | 0.0176 |
| Our DFT code | r2scan+rvv10 (spin) | 500 | Rb8Zn4H16 | 18.449 | 10 | −39773.85772 | 1.9394 6.4763 | −0.525 | 0.0381 |
| Our DFT code | r2scan+rvv10 | 500 | Rb8Zn4H16 | 17.984 | 6 | −39773.88982 | 2.0604 6.6505 | −0.125 | 0.0128 |
| Our DFT code | r2scan+rvv10 | 500 | Rb8Zn4H16 | 17.984 | 24 | −39773.89072 | 2.0975 6.6439 | −0.126 | 0.0127 |
| Our DFT code | r2scan+rvv10 (spin) | 500 | Zn16Cu10 | 12.811 | 4 | −119498.45039 |  | −1.543 | 0.0588 |
| Our DFT code | r2scan+rvv10 | 500 | Zn16Cu10 | 12.684 | 8 | −119498.17539 |  | −0.209 | 0.0106 |
| Our DFT code | r2scan+rvv10 (spin) | 420 | Zn16Cu10 | 12.684 | 10 | −119498.12763 |  | −0.273 | 0.0350 |
| Our DFT code | r2scan+rvv10 | 420 | Zn16Cu10 | 12.684 | 10 | −119498.12763 |  | −0.271 | 0.0350 |
| Our DFT code | r2scan+rvv10 | 500 | Zn16Cu10 | 12.684 | 20 | −119498.47073 |  | −0.424 | 0.0275 |

Its other runs
| Program | Run | Functional | Cutoff or basis | Atoms | k-mesh | Charge | Energy (eV) | Levels round the gap (eV) |
| --- | --- | --- | --- | --- | --- | --- | --- | --- |
| VASP | supercell | pbesol | 300 eV | 120 | one point |  | −332.63361 | −0.127 −0.056 1.601 1.696 |
| VASP | supercell | pbesol | 300 eV | 120 | one point | -1 | −333.75754 | 0.249 0.357 1.433 1.812 |
| VASP | supercell | pbesol | 300 eV | 120 | one point | -1 | −333.99198 | 0.096 0.256 1.552 1.849 |
| VASP | supercell | pbesol | 300 eV | 120 | one point | -1 | −333.92780 | 0.128 0.267 1.561 1.787 |
| VASP | supercell | pbesol | 300 eV | 120 | one point | +1 | −335.36455 | 0.016 0.124 1.275 1.594 |
| VASP | supercell | pbesol | 300 eV | 120 | one point | +1 | −335.35690 | −0.000 0.105 1.310 1.613 |
| VASP | supercell | pbesol | 300 eV | 120 | one point | +1 | −334.72280 | −0.047 0.073 1.147 1.589 |
| VASP | supercell | pbesol | 300 eV | 120 | one point | -3 | −331.00863 | 0.107 1.419 1.512 2.014 |
| VASP | supercell | pbesol | 300 eV | 120 | one point | -3 | −330.99581 | 0.096 1.421 1.514 2.008 |
| VASP | supercell | pbesol | 300 eV | 120 | one point | -3 | −330.97993 | 0.101 1.420 1.513 2.010 |
| VASP | supercell | pbesol | 300 eV | 120 | one point | -3 | −330.98905 | 0.092 1.423 1.514 2.016 |
| VASP | supercell | pbesol | 300 eV | 120 | one point | -3 | −331.00459 | 0.104 1.422 1.514 2.013 |
| VASP | supercell | pbesol | 300 eV | 120 | one point | -1 | −333.94043 | 0.096 0.248 1.544 1.790 |
| VASP | supercell | pbesol | 300 eV | 120 | one point | -2 | −332.49348 | 0.091 1.445 1.669 1.993; −0.046 0.098 1.594 1.681 |
| VASP | supercell | pbesol | 300 eV | 120 | one point | -2 | −332.51069 | 0.119 1.427 1.685 1.997; −0.035 0.124 1.581 1.693 |
| VASP | supercell | pbesol | 300 eV | 120 | one point |  | −334.30076 | −0.075 0.274 1.682 1.733; −0.089 −0.051 0.423 1.687 |
| VASP | supercell | pbesol | 300 eV | 120 | one point |  | −334.32253 | −0.020 0.705 1.678 1.737; −0.048 −0.003 0.933 1.694 |
| VASP | supercell | pbesol | 300 eV | 120 | one point |  | −334.30540 | −0.070 0.268 1.687 1.730; −0.086 −0.051 0.417 1.693 |
| VASP | supercell | r2scan+rvv10 | 330 eV | 120 | one point |  | −1176.18030 | −0.092 −0.034 1.775 1.908 |
| VASP | supercell | r2scan+rvv10 | 330 eV | 120 | one point | -1 | −1176.68047 | 0.124 0.306 1.729 2.025 |
| VASP | supercell | r2scan+rvv10 | 330 eV | 120 | one point | +1 | −1177.95796 | 0.015 0.134 1.391 1.714 |
| VASP | supercell | r2scan+rvv10 | 330 eV | 120 | one point |  | −1176.93080 | −0.021 0.573 1.786 1.934; −0.043 −0.011 0.901 1.807 |
